# A search for the first reaction for F1-1: Li20Zr2Ti

Its self-consistent runs, the preliminary ones and those for corrections included. Energies and band edges depend on the cutoff and k-points, and different programs and functionals share no zero
| Program | Functional | Cutoff (eV) | Cell | Å³/atom | k-points | Energy (eV) | Pressure (GPa) | Largest force (eV/Å) |
| --- | --- | --- | --- | --- | --- | --- | --- | --- |
| VASP | r2scan+rvv10 (spin) | 500 | K6Cl5 | 34.375 | 8 | −99.92117 |  | 0.0998 |
| VASP | r2scan+rvv10 (spin) | 600 | K6Cl5 | 33.472 | 8 | −99.96918 | −0.011 | 0.0021 |
| VASP | r2scan+rvv10 | 500 | K6Cl5 | 33.472 | 10 | −99.70750 |  | 0.0521 |
| VASP | r2scan+rvv10 (spin) | 500 | K6Cl5 | 33.472 | 10 | −99.95143 |  | 0.0021 |
| VASP | r2scan+rvv10 (spin) | 600 | K6Cl5 | 33.472 | 24 | −99.97040 | 0.054 | 0.0033 |
| VASP | r2scan+rvv10 (spin) | 500 | Cl4K2 | 32.217 | 12 | −48.71531 |  | 0.0514 |
| VASP | r2scan+rvv10 | 600 | Cl4K2 | 30.913 | 9 | −48.74964 | −0.007 | 0.0246 |
| VASP | r2scan+rvv10 | 600 | Cl4K2 | 30.913 | 36 | −48.74955 | 0.051 | 0.0246 |
| VASP | r2scan+rvv10 (spin) | 500 | K1Cl1 | 31.008 | 8 | −18.44474 |  | 0.0000 |
| VASP | r2scan+rvv10 | 600 | K1Cl1 | 30.236 | 8 | −18.45050 | 0.006 | 0.0000 |
| VASP | r2scan+rvv10 | 600 | K1Cl1 | 30.236 | 20 | −18.45070 | 0.049 | 0.0000 |
| VASP | r2scan+rvv10 (spin) | 500 | K2Cl2 | 31.066 | 15 | −36.77317 |  | 0.0047 |
| VASP | r2scan+rvv10 | 600 | K2Cl2 | 30.262 | 12 | −36.78520 | 0.008 | 0.0012 |
| VASP | r2scan+rvv10 | 600 | K2Cl2 | 30.262 | 40 | −36.78557 | 0.052 | 0.0022 |
| VASP | r2scan+rvv10 (spin) | 500 | K4Cl4 | 31.226 | 10 | −73.54196 |  | 0.0143 |
| VASP | r2scan+rvv10 | 600 | K4Cl4 | 30.250 | 8 | −73.57086 | 0.040 | 0.0034 |
| VASP | r2scan+rvv10 | 600 | K4Cl4 | 30.250 | 24 | −73.57118 | 0.061 | 0.0041 |
| VASP | r2scan+rvv10 (spin) | 500 | K4Cl3 | 36.544 | 4 | −63.29453 |  | 0.0980 |
| VASP | r2scan+rvv10 | 600 | K4Cl3 | 35.989 | 8 | −63.28704 | 0.003 | 0.0122 |
| VASP | r2scan+rvv10 | 600 | K4Cl3 | 35.989 | 24 | −63.30970 | 0.027 | 0.0103 |
